# Phonons of Li3GaP2 in DFT: Li18ScAlCrGa2FeP12

Calculated with VASP (r²SCAN+rVV10) and phonopy.

## The displacements

| Run | Atom | Displacement (Å) | Energy above the undisplaced cell (meV) | Restoring force over displacement (eV/Å²) | Electronic steps |
| --- | --- | --- | --- | --- | --- |
| 1 | Li 1 | 0.0161 0.0054 −0.0105 | 0.72 | 3.189 | 14 |
| 2 | Li 6 | 0.0161 0.0054 −0.0105 | 0.73 | 3.109 | 16 |
| 3 | Li 11 | 0.0161 0.0054 −0.0105 | 0.61 | 3.450 | 15 |
| 4 | Li 11 | 0.0054 −0.0161 −0.0105 | 0.68 | 2.482 | 13 |
| 5 | Li 21 | 0.0161 0.0054 −0.0105 | 0.78 | 3.456 | 14 |
| 6 | Li 21 | 0.0054 −0.0161 −0.0105 | 0.76 | 2.989 | 15 |
| 7 | P 31 | 0.0161 0.0054 −0.0105 | 2.11 | 9.767 | 13 |
| 8 | P 31 | 0.0161 0.0054 0.0105 | 1.49 | 6.833 | 14 |
| 9 | P 31 | 0.0054 −0.0161 −0.0105 | 1.86 | 9.338 | 17 |
| 10 | Ga 51 | 0.0161 0.0054 −0.0105 | 1.77 | 8.388 | 15 |
| 11 | Ga 56 | 0.0161 0.0054 −0.0105 | 1.75 | 8.304 | 14 |
| 12 | Li 1 | −0.0161 −0.0054 0.0105 | 0.71 | 3.102 | 16 |
| 13 | Li 6 | −0.0161 −0.0054 0.0105 | 0.76 | 3.275 | 12 |
| 14 | Li 11 | −0.0161 −0.0054 0.0105 | 0.60 | 3.166 | 16 |
| 15 | Li 11 | −0.0054 0.0161 0.0105 | 0.68 | 4.023 | 13 |
| 16 | Li 21 | −0.0161 −0.0054 0.0105 | 0.80 | 3.778 | 12 |
| 17 | Li 21 | −0.0054 0.0161 0.0105 | 0.75 | 2.727 | 16 |
| 18 | P 31 | −0.0161 −0.0054 0.0105 | 2.06 | 9.976 | 20 |
| 19 | P 31 | −0.0161 −0.0054 −0.0105 | 1.45 | 6.871 | 15 |
| 20 | P 31 | −0.0054 0.0161 0.0105 | 2.02 | 9.072 | 15 |
| 21 | Ga 51 | −0.0161 −0.0054 0.0105 | 1.74 | 8.004 | 16 |
| 22 | Ga 56 | −0.0161 −0.0054 0.0105 | 1.71 | 8.049 | 16 |

## The run that the report quotes

```
DAV:  14    -0.452962883598E+03    0.12315E-04   -0.33872E-06  3216   0.697E-03    0.455E-03
DAV:  15    -0.452962881126E+03    0.24721E-05   -0.84228E-07  2776   0.545E-03    0.215E-03
DAV:  16    -0.452962883429E+03   -0.23036E-05   -0.32625E-07  2688   0.461E-03    0.320E-03
DAV:  17    -0.452962885754E+03   -0.23245E-05   -0.30163E-07  2656   0.251E-03    0.405E-03
DAV:  18    -0.452962883024E+03    0.27300E-05   -0.23725E-07  2496   0.407E-03    0.173E-03
DAV:  19    -0.452962881190E+03    0.18340E-05   -0.16059E-07  2456   0.185E-03    0.860E-04
DAV:  20    -0.452962881245E+03   -0.54912E-07   -0.13973E-07  2384   0.150E-03
   1 F= -.45296288E+03 E0= -.45296288E+03  d E =-.376636E-24
```

```
  FREE ENERGIE OF THE ION-ELECTRON SYSTEM (eV)
  ---------------------------------------------------
  free  energy   TOTEN  =      -452.96288124 eV

  energy  without entropy=     -452.96288124  energy(sigma->0) =     -452.96288124
 POSITION                                       TOTAL-FORCE (eV/Angst)
 -----------------------------------------------------------------------------------
      8.73263     -5.82175     -2.83872        -0.001616      0.008054      0.006782
     11.64351     -2.91088     -8.51616         0.007064      0.000205     -0.006162
     14.55438      0.00000     -2.83872         0.002269      0.002124      0.000255
      8.73263      0.00000     -2.83872        -0.013383     -0.001958     -0.001115
     11.64351      2.91088      2.83872         0.000697     -0.008176      0.004095
     14.55438     -2.91088     -5.67744        -0.003355     -0.004770     -0.009209
      8.73263     -2.91088     -5.67744         0.002991     -0.004790      0.006502
     11.64351     -0.00000      0.00000        -0.012262      0.001068      0.008374
      5.82175     -0.00000     -0.00000         0.006549      0.003044     -0.006249
      0.00000      0.00000      0.00000        -0.002150      0.000126      0.000692
      8.73263     -5.82175     -5.59286        -0.001394      0.019573     -0.003447
     11.64351     -2.91088      0.08458         0.000348     -0.002697      0.005475
     14.55439      0.00000     -5.59286         0.003654      0.002311      0.001773
      8.73263      0.00000     -5.59286        -0.003436      0.002197      0.003198
     11.64351      2.91088      0.08458         0.000499     -0.019725     -0.001970
     17.46526     -2.91088     -5.76202         0.002262      0.003831     -0.003772
     11.64351     -2.91088     -5.76202         0.019143      0.000177      0.001008
     14.55438      0.00000     -0.08458         0.000778     -0.000139     -0.002514
      8.73263      0.00000     -0.08458        -0.029027      0.008792      0.010854
      2.91088     -0.00000     -0.08458        -0.001074     -0.003030     -0.003182
      8.73263     -2.91088     -2.92330        -0.010309     -0.008924     -0.008166
      2.91088     -2.91088     -2.92330         0.001596      0.002023     -0.003712
     14.55438      2.91088     -2.92330         0.021668      0.000638      0.000705
      8.73263      2.91088     -2.92330        -0.002396      0.000874     -0.002801
     14.55438     -2.91088     -2.92330        -0.017873     -0.003098      0.002230
      8.73263      2.91088      2.92330        -0.000338     -0.001151      0.002661
      5.82175     -5.82175     -2.75414        -0.001100      0.003307      0.005245
     17.46526     -0.00000     -2.75414         0.001921     -0.019865     -0.003816
     11.64351     -0.00000     -2.75414        -0.014778      0.007587      0.010010
      5.82175     -0.00000     -2.75414         0.002725     -0.001559      0.003735
     10.17192     -1.59033     -1.40886         0.155957      0.051372     -0.113899
      4.36632     -1.58495     -1.41936        -0.001861     -0.000282      0.002148
     16.00982      4.23680     -1.41936         0.000183      0.000236      0.001407
     13.09895     -4.49583     -7.09680         0.000407     -0.000634      0.001170
      7.27719     -4.49583     -7.09680        -0.002503     -0.000859      0.001138
     10.05856      1.45544      1.41936         0.000524      0.003431      0.002075
      7.14768     -7.27719     -4.25808        -0.000949     -0.001346     -0.001580
     18.79119     -1.45544     -4.25808        -0.002327     -0.007670      0.005683
     12.96944     -1.45544     -4.25808        -0.011265     -0.001428      0.012571
      7.14768     -1.45544     -4.25808        -0.001286      0.001325     -0.003047
      7.27719     -4.23680     -1.41936        -0.013883     -0.010543     -0.000461
     10.18807     -1.32593     -7.09680         0.001384     -0.000300      0.002587
     13.09895      1.58495     -1.41936        -0.005143     -0.004032     -0.001731
      7.27719      1.58495     -1.41936        -0.002464      0.002042      0.001278
     13.09895     -4.23680     -1.41936        -0.006109      0.006488     -0.000019
     10.31758     -4.36632     -4.25808         0.000114      0.004904      0.002519
      4.49583     -4.36632     -4.25808        -0.001924     -0.000366     -0.003902
      7.40670     -1.45544      1.41936        -0.008647      0.000822      0.010087
     10.31758      1.45544     -4.25808         0.000895     -0.004995      0.002745
     13.22846      4.36632      1.41936        -0.002011     -0.000578     -0.000136
     11.64351     -2.91088     -2.83872        -0.028072      0.013380      0.025319
      5.82175     -2.91088     -2.83872         0.004158     -0.002040      0.002238
      8.73263      0.00000      2.83872        -0.003862     -0.002021     -0.003786
     11.64351      2.91088     -2.83872         0.000741      0.000917      0.001547
      8.73263     -5.82175     -8.51616         0.005930      0.003080     -0.000736
      8.73263     -2.91088     -0.00000        -0.042476     -0.040188      0.040579
     11.64351     -0.00000     -5.67744        -0.001745      0.003340     -0.004292
     14.55439      2.91088     -0.00000         0.003757      0.000096      0.001716
      8.73263      2.91088      0.00000         0.001833     -0.002474     -0.002016
      5.82175     -5.82175     -5.67744         0.000970      0.002272      0.001319
 -----------------------------------------------------------------------------------
    total drift:                               -0.000731      0.000899      0.001229
```

## Frequencies at the wave vectors that the supercell holds, in THz

(0.400, 0.200, 0.200): 3.05 3.21 3.38 3.47 4.14 4.49 4.96 5.20 5.95 5.98 7.04 7.38 7.61 7.75 8.18 8.35 8.56 8.90 9.00 9.59 9.74 9.87 10.19 10.40 10.57 11.00 11.26 11.49 11.75 12.04 12.31 12.47 12.60 12.73 13.19 13.31

Further known sources of error: the PAW files or their frozen cores; the form of the fit or interpolation.
